# Thermal conductivity of the lattice: Fr3Pd5, polymorph S13

The DFT runs are in VASP (r²SCAN+rVV10).

Fr3Pd5 is treated as an alloy, with no charges.

Thermal conductivity of the lattice of polymorph S13, from three-phonon and isotope scattering in PET-MAD (phono3py, relaxation times, with the terms between branches)
| T (K) | Mean over directions (W/(m K)) | Share from coherence between branches |
| --- | --- | --- |
| 100 | 1.12 | 11% |
| 200 | 0.706 | 22% |
| 300 | 0.536 | 30% |
| 600 | 0.344 | 44% |
| 900 | 0.272 | 53% |

At 300 K, in W/(m K)
| Mean | Error bar | Along a | Along b | Along c | Mean with 30 nm grains |
| --- | --- | --- | --- | --- | --- |
| 0.54 | ±0.14 | 0.741 | 0.194 | 0.452 | 0.495 |

Sources of the error bar of S13, added in quadrature
| Source | Arithmetic | Change (W/(m K)) |
| --- | --- | --- |
| Mesh, carried on to an endless one | (0.536 − 0.521)/(∛(450/200) − 1) | 0.048 |
| Range of the constants | 0.623 − 0.521 | 0.102 |
| The potential against DFT, in the particle part | 0.378 × (1.05²/1.10^3.5 − 1) | −0.079 |
| The potential against DFT, in the coherence | 0.158 × (1/√1.10 − 1) | −0.007 |

Diffusivity κ/C and effusivity √(κC) of S13, from the mean conductivity and the harmonic heat capacity
| T (K) | κ (W/(m K)) | C (MJ/(m³ K)) | Diffusivity (mm²/s) | Effusivity (W √s/(m² K)) |
| --- | --- | --- | --- | --- |
| 100 | 1.12 | 0.906 | 1.23 | 1010 |
| 300 | 0.536 | 1.07 | 0.500 | 760 |
| 600 | 0.344 | 1.09 | 0.315 | 610 |

The modes of S13 at 300 K, with medians weighted by the heat carried as particles
| Median frequency (THz) | Speed (km/s) | Lifetime (ps) | Mean free path (nm) |
| --- | --- | --- | --- |
| 2.7 | 1.29 | 1.6 | 2.3 |

Anharmonicity of S13
| T (K) | Width ÷ frequency, capped at 100%, mean by heat capacity | Heat capacity in overdamped modes | Anharmonic share of the rms force |
| --- | --- | --- | --- |
| 100 | 1.8% | 0.0% | 18% |
| 300 | 5.2% | 0.0% | 27% |
| 600 | 10.3% | 0.0% | 40% |

The potential's forces over r²SCAN+rVV10's, in a shaken cell of S13
| Part | Ratio | Rms miss |
| --- | --- | --- |
| Harmonic | 1.10 | 14% |
| Anharmonic | 1.05 | 20% |

Limits and warnings
The bar is the mean's alone, and covers the mesh and the range of the third-order constants, and the potential's difference from DFT. It doesn't cover the harmonic supercell's size, four-phonon scattering, the shift of frequencies with temperature or defects, which may matter more.
In S13 a shorter range for the third-order constants changes the value by 20%, so it isn't converged in that range.
This is the lattice's part alone. If it is a metal, as in the DFT that relaxed it, the electrons carry heat too and scatter the phonons, and both are left out.
For these phonons DFT's structure of S13 was relaxed afresh in PET-MAD, which changed it by 6.1% in volume and up to 0.94 Å in an atom's place. The phonons are those of the result, which can differ from the search's structure too.
As relaxed in the potential, S13 has only the symmetry P1 within the tolerance used, so tensors' entries that DFT's P-1 forbids, and small differences between its equal sites, shouldn't be trusted. This potential isn't exactly invariant under rotation, so that need not be a real distortion.
For Fr in S13 47% of the rms force isn't harmonic at 300 K, so that element's motion is rough from there.
The values are for a perfect crystal, and assume that the phase survives at each temperature.

Potential
The potential here is PET-MAD (pet-mad-s v1.6.0), an open one that learned r²SCAN and covers these elements. It has no spin–orbit coupling, and no bar covers that. Fr is given a mass of 223.02, and the heat and damage of radioactive decay are left out.

Wall time and hardware
The test of anharmonicity, the third-order constants and phono3py's three runs, in PET-MAD, for S13 (16 atoms in the cell): 641 s on 60 CPU cores, of which the potential used 32.
Three self-consistent points with forces in r²SCAN+rVV10 (VASP, without symmetry), for S13 (16 atoms in the cell): 36 min on 16 CPU cores.


Relaxed in PET-MAD, S13 has the same structure as S116, with no atom over 0.03 Å from its counterpart. So these values are that
  one structure's, and can't tell those polymorphs apart.

